# A pull to the peak of the stress for F1-1: Mg5Sn4O2F14

Its self-consistent runs, the preliminary ones and those for corrections included. Energies and band edges depend on the cutoff and k-points, and different programs and functionals share no zero. A gap that is reported also takes in k-points off these meshes
| Program | Functional | Cutoff (eV) | Cell | Å³/atom | k-points | Energy (eV) | Band edges on its mesh (eV) | Pressure (GPa) | Largest force (eV/Å) |
| --- | --- | --- | --- | --- | --- | --- | --- | --- | --- |
| Our DFT code | r2scan+rvv10 | 500 | Mg10Sn8O4F28 | 13.761 | 10 | −92550.53929 | 5.9992 8.3716 | 0.011 | 0.0086 |
| Our DFT code | r2scan+rvv10 | 500 | Mg10Sn8O4F28 | 13.761 | 36 | −92550.53942 | 6.0020 8.3715 | 0.011 | 0.0087 |
| Our DFT code | r2scan+rvv10 | 500 | Mg10Sn8O4F28 | 13.821 | 13 | −92550.52368 | 5.9401 8.2741 | −0.128 | 0.0011 |
| Our DFT code | r2scan+rvv10 | 500 | Mg10Sn8O4F28 | 13.960 | 13 | −92550.51027 | 5.7937 8.1830 | −0.622 | 0.0024 |
| Our DFT code | r2scan+rvv10 | 500 | Mg10Sn8O4F28 | 13.960 | 13 | −92550.50724 | 5.8000 8.2109 | −0.602 | 0.0013 |
| Our DFT code | r2scan+rvv10 | 500 | Mg10Sn8O4F28 | 13.821 | 13 | −92550.50694 | 5.9260 8.2797 | −0.196 | 0.0008 |
| Our DFT code | r2scan+rvv10 | 500 | Mg10Sn8O4F28 | 13.821 | 13 | −92550.50928 | 5.9376 8.2794 | −0.128 | 0.0021 |
| Our DFT code | r2scan+rvv10 | 500 | Mg10Sn8O4F28 | 13.821 | 13 | −92550.51371 | 5.9355 8.3009 | −0.130 | 0.0009 |
| Our DFT code | r2scan+rvv10 | 500 | Mg10Sn8O4F28 | 13.848 | 13 | −92550.52500 | 5.9138 8.2500 | −0.227 | 0.0015 |
| Our DFT code | r2scan+rvv10 | 500 | Mg10Sn8O4F28 | 13.847 | 13 | −92550.52501 | 5.9143 8.2513 | −0.223 | 0.0004 |
| Our DFT code | r2scan+rvv10 | 500 | Mg10Sn8O4F28 | 14.098 | 13 | −92550.31917 | 5.6764 7.9110 | −0.824 | 0.0011 |
| Our DFT code | r2scan+rvv10 | 500 | Mg10Sn8O4F28 | 14.103 | 13 | −92550.31920 | 5.6699 7.9101 | −0.842 | 0.0007 |
| Our DFT code | r2scan+rvv10 | 500 | Mg10Sn8O4F28 | 14.431 | 13 | −92549.71358 | 5.3852 7.4974 | −1.435 | 0.0015 |
| Our DFT code | r2scan+rvv10 | 500 | Mg10Sn8O4F28 | 14.462 | 13 | −92549.71437 | 5.3564 7.4833 | −1.513 | 0.0024 |
| Our DFT code | r2scan+rvv10 | 500 | Mg10Sn8O4F28 | 14.807 | 13 | −92548.80586 | 5.0764 7.0843 | −2.053 | 0.0093 |
| Our DFT code | r2scan+rvv10 | 500 | Mg10Sn8O4F28 | 15.139 | 13 | −92547.67412 | 4.8594 6.7258 | −2.418 | 0.0052 |
| Our DFT code | r2scan+rvv10 | 500 | Mg10Sn8O4F28 | 15.166 | 13 | −92547.67446 | 4.8332 6.7177 | −2.482 | 0.0060 |
| Our DFT code | r2scan+rvv10 | 500 | Mg10Sn8O4F28 | 15.513 | 13 | −92546.95353 | 4.7942 6.7536 | −1.716 | 0.0079 |
| Our DFT code | r2scan+rvv10 | 500 | Mg10Sn8O4F28 | 15.535 | 13 | −92546.97271 | 4.7846 6.7116 | −1.709 | 0.0071 |
| Our DFT code | r2scan+rvv10 | 500 | Mg10Sn8O4F28 | 15.536 | 13 | −92546.97637 | 4.7955 6.7013 | −1.698 | 0.0091 |
| Our DFT code | r2scan+rvv10 | 500 | Mg10Sn8O4F28 | 14.988 | 13 | −92548.26297 | 4.9442 6.8918 | −2.283 | 0.0061 |
| Our DFT code | r2scan+rvv10 | 500 | Mg10Sn8O4F28 | 15.341 | 13 | −92547.35021 | 4.9452 6.9208 | −1.887 | 0.0055 |
| Our DFT code | r2scan+rvv10 | 500 | Mg10Sn8O4F28 | 15.338 | 13 | −92547.38849 | 4.9320 6.9078 | −1.836 | 0.0046 |
| Our DFT code | r2scan+rvv10 | 500 | Mg10Sn8O4F28 | 15.327 | 13 | −92547.39156 | 4.9419 6.9092 | −1.789 | 0.0069 |
| Our DFT code | r2scan+rvv10 | 500 | Mg10Sn8O4F28 | 15.077 | 13 | −92547.97373 | 4.8839 6.7992 | −2.390 | 0.0039 |
| Our DFT code | r2scan+rvv10 | 500 | Mg10Sn8O4F28 | 15.254 | 13 | −92547.40283 | 4.9163 6.8255 | −2.410 | 0.0043 |
| Our DFT code | r2scan+rvv10 | 500 | Mg10Sn8O4F28 | 15.195 | 13 | −92547.41558 | 4.9620 6.8758 | −2.247 | 0.0044 |
| Our DFT code | r2scan+rvv10 | 500 | Mg10Sn8O4F28 | 15.188 | 13 | −92547.41853 | 4.9717 6.8923 | −2.218 | 0.0036 |
